# A search for the first reaction for S1: Dy5Al2N3F12

Its self-consistent runs, the preliminary ones and those for corrections included. Energies and band edges depend on the cutoff and k-points, and different programs and functionals share no zero
| Program | Functional | Cutoff (eV) | Cell | Å³/atom | k-points | Energy (eV) | Pressure (GPa) | Largest force (eV/Å) |
| --- | --- | --- | --- | --- | --- | --- | --- | --- |
| VASP | r2scan+rvv10 (spin) | 500 | Al2N2 | 10.408 | 21 | −38.05245 |  | 0.0016 |
| VASP | r2scan+rvv10 | 600 | Al2N2 | 10.348 | 15 | −38.04971 | 0.057 | 0.0006 |
| VASP | r2scan+rvv10 | 600 | Al2N2 | 10.348 | 56 | −38.05494 | 0.065 | 0.0033 |
